# Phonons of S152 in DFT: Ca5Mg4H14S2

Calculated with VASP (r²SCAN+rVV10) and phonopy.

## The displacements

| Run | Atom | Displacement (Å) | Energy above the undisplaced cell (meV) | Restoring force over displacement (eV/Å²) | Electronic steps |
| --- | --- | --- | --- | --- | --- |
| 1 | H 1 | 0.0200 0.0000 0.0000 | 0.38 | 1.829 | 22 |
| 2 | H 1 | −0.0090 0.0179 0.0000 | 0.37 | 1.846 | 21 |
| 3 | H 1 | 0.0002 0.0016 0.0199 | 0.49 | 2.197 | 22 |
| 4 | H 3 | 0.0200 0.0000 0.0000 | 0.16 | 0.616 | 22 |
| 5 | H 3 | −0.0090 0.0179 0.0000 | 0.13 | 0.612 | 21 |
| 6 | H 3 | 0.0002 0.0016 0.0199 | 2.15 | 9.978 | 21 |
| 7 | H 5 | 0.0200 0.0000 0.0000 | 1.43 | 7.183 | 21 |
| 8 | H 5 | −0.0090 0.0179 0.0000 | 0.61 | 3.080 | 22 |
| 9 | H 5 | 0.0002 0.0016 0.0199 | 0.47 | 2.464 | 22 |
| 10 | H 7 | 0.0200 0.0000 0.0000 | 1.41 | 7.043 | 22 |
| 11 | H 7 | −0.0090 0.0179 0.0000 | 0.64 | 3.177 | 22 |
| 12 | H 7 | 0.0002 0.0016 0.0199 | 0.45 | 2.505 | 22 |
| 13 | H 9 | 0.0200 0.0000 0.0000 | 0.37 | 1.892 | 22 |
| 14 | H 9 | −0.0090 0.0179 0.0000 | 0.38 | 1.902 | 21 |
| 15 | H 9 | 0.0002 0.0016 0.0199 | 0.37 | 2.262 | 22 |
| 16 | H 11 | 0.0200 0.0000 0.0000 | 0.47 | 2.328 | 21 |
| 17 | H 11 | −0.0090 0.0179 0.0000 | 0.44 | 2.278 | 22 |
| 18 | H 11 | 0.0002 0.0016 0.0199 | 0.70 | 3.607 | 20 |
| 19 | H 13 | 0.0200 0.0000 0.0000 | 0.47 | 2.317 | 21 |
| 20 | H 13 | −0.0090 0.0179 0.0000 | 1.22 | 6.103 | 22 |
| 21 | H 13 | 0.0002 0.0016 0.0199 | 0.56 | 2.623 | 22 |
| 22 | H 15 | 0.0200 0.0000 0.0000 | 0.28 | 2.023 | 22 |
| 23 | H 15 | −0.0090 0.0179 0.0000 | 1.31 | 6.278 | 21 |
| 24 | H 15 | 0.0002 0.0016 0.0199 | 0.71 | 2.497 | 22 |
| 25 | H 17 | 0.0200 0.0000 0.0000 | 0.44 | 2.152 | 22 |
| 26 | H 17 | −0.0090 0.0179 0.0000 | 1.24 | 6.170 | 22 |
| 27 | H 17 | 0.0002 0.0016 0.0199 | 0.46 | 2.542 | 22 |
| 28 | H 19 | 0.0200 0.0000 0.0000 | 1.38 | 6.946 | 21 |
| 29 | H 19 | −0.0090 0.0179 0.0000 | 0.71 | 3.525 | 21 |
| 30 | H 19 | 0.0002 0.0016 0.0199 | 0.46 | 2.734 | 22 |
| 31 | H 21 | 0.0200 0.0000 0.0000 | 1.32 | 6.525 | 21 |
| 32 | H 21 | −0.0090 0.0179 0.0000 | 0.70 | 3.522 | 21 |
| 33 | H 21 | 0.0002 0.0016 0.0199 | 0.61 | 2.758 | 22 |
| 34 | H 23 | 0.0200 0.0000 0.0000 | 0.36 | 1.810 | 21 |
| 35 | H 23 | −0.0090 0.0179 0.0000 | 0.36 | 1.845 | 22 |
| 36 | H 23 | 0.0002 0.0016 0.0199 | 0.96 | 5.055 | 22 |
| 37 | H 25 | 0.0200 0.0000 0.0000 | 0.14 | 0.696 | 22 |
| 38 | H 25 | −0.0090 0.0179 0.0000 | 0.11 | 0.736 | 22 |
| 39 | H 25 | 0.0002 0.0016 0.0199 | 2.29 | 11.936 | 21 |
| 40 | H 27 | 0.0200 0.0000 0.0000 | 0.45 | 2.227 | 21 |
| 41 | H 27 | −0.0090 0.0179 0.0000 | 0.47 | 2.177 | 21 |
| 42 | H 27 | 0.0002 0.0016 0.0199 | 0.70 | 3.608 | 23 |
| 43 | H 29 | 0.0200 0.0000 0.0000 | 0.43 | 2.208 | 21 |
| 44 | H 29 | −0.0090 0.0179 0.0000 | 1.31 | 6.444 | 21 |
| 45 | H 29 | 0.0002 0.0016 0.0199 | 0.46 | 2.639 | 22 |
| 46 | H 31 | 0.0200 0.0000 0.0000 | 0.16 | 0.689 | 21 |
| 47 | H 31 | −0.0090 0.0179 0.0000 | 0.13 | 0.625 | 22 |
| 48 | H 31 | 0.0002 0.0016 0.0199 | 2.08 | 9.642 | 21 |
| 49 | H 33 | 0.0200 0.0000 0.0000 | 1.43 | 7.186 | 22 |
| 50 | H 33 | −0.0090 0.0179 0.0000 | 0.58 | 3.102 | 21 |
| 51 | H 33 | 0.0002 0.0016 0.0199 | 0.44 | 2.475 | 22 |
| 52 | H 35 | 0.0200 0.0000 0.0000 | 1.38 | 6.896 | 21 |
| 53 | H 35 | −0.0090 0.0179 0.0000 | 0.63 | 3.157 | 21 |
| 54 | H 35 | 0.0002 0.0016 0.0199 | 0.47 | 2.529 | 22 |
| 55 | H 37 | 0.0200 0.0000 0.0000 | 0.45 | 2.224 | 21 |
| 56 | H 37 | −0.0090 0.0179 0.0000 | 0.41 | 2.207 | 22 |
| 57 | H 37 | 0.0002 0.0016 0.0199 | 0.74 | 3.840 | 23 |
| 58 | H 39 | 0.0200 0.0000 0.0000 | 0.48 | 2.320 | 22 |
| 59 | H 39 | −0.0090 0.0179 0.0000 | 1.23 | 6.121 | 21 |
| 60 | H 39 | 0.0002 0.0016 0.0199 | 0.57 | 2.706 | 21 |
| 61 | H 41 | 0.0200 0.0000 0.0000 | 0.40 | 2.020 | 21 |
| 62 | H 41 | −0.0090 0.0179 0.0000 | 1.27 | 6.326 | 21 |
| 63 | H 41 | 0.0002 0.0016 0.0199 | 0.51 | 2.514 | 22 |
| 64 | H 43 | 0.0200 0.0000 0.0000 | 0.44 | 2.163 | 21 |
| 65 | H 43 | −0.0090 0.0179 0.0000 | 1.23 | 6.176 | 22 |
| 66 | H 43 | 0.0002 0.0016 0.0199 | 0.45 | 2.548 | 22 |
| 67 | H 45 | 0.0200 0.0000 0.0000 | 1.51 | 7.568 | 21 |
| 68 | H 45 | −0.0090 0.0179 0.0000 | 0.62 | 3.087 | 22 |
| 69 | H 45 | 0.0002 0.0016 0.0199 | 0.44 | 2.444 | 21 |
| 70 | H 47 | 0.0200 0.0000 0.0000 | 1.44 | 7.140 | 21 |
| 71 | H 47 | −0.0090 0.0179 0.0000 | 0.62 | 3.084 | 21 |
| 72 | H 47 | 0.0002 0.0016 0.0199 | 0.53 | 2.508 | 21 |
| 73 | H 49 | 0.0200 0.0000 0.0000 | 0.36 | 1.819 | 22 |
| 74 | H 49 | −0.0090 0.0179 0.0000 | 0.38 | 1.877 | 22 |
| 75 | H 49 | 0.0002 0.0016 0.0199 | 0.94 | 4.860 | 22 |
| 76 | H 51 | 0.0200 0.0000 0.0000 | 0.16 | 0.779 | 22 |
| 77 | H 51 | −0.0090 0.0179 0.0000 | 0.16 | 0.758 | 22 |
| 78 | H 51 | 0.0002 0.0016 0.0199 | 2.17 | 11.382 | 21 |
| 79 | H 53 | 0.0200 0.0000 0.0000 | 0.47 | 2.327 | 22 |
| 80 | H 53 | −0.0090 0.0179 0.0000 | 0.47 | 2.249 | 23 |
| 81 | H 53 | 0.0002 0.0016 0.0199 | 0.75 | 3.837 | 21 |
| 82 | H 55 | 0.0200 0.0000 0.0000 | 0.43 | 2.213 | 22 |
| 83 | H 55 | −0.0090 0.0179 0.0000 | 1.28 | 6.458 | 21 |
| 84 | H 55 | 0.0002 0.0016 0.0199 | 0.46 | 2.575 | 23 |
| 85 | Mg 57 | 0.0200 0.0000 0.0000 | 1.42 | 7.103 | 21 |
| 86 | Mg 57 | −0.0090 0.0179 0.0000 | 1.62 | 7.980 | 21 |
| 87 | Mg 57 | 0.0002 0.0016 0.0199 | 1.79 | 8.371 | 21 |
| 88 | Mg 59 | 0.0200 0.0000 0.0000 | 1.36 | 6.668 | 21 |
| 89 | Mg 59 | −0.0090 0.0179 0.0000 | 1.50 | 7.490 | 21 |
| 90 | Mg 59 | 0.0002 0.0016 0.0199 | 1.70 | 8.979 | 20 |
| 91 | Mg 61 | 0.0200 0.0000 0.0000 | 1.43 | 7.215 | 21 |
| 92 | Mg 61 | −0.0090 0.0179 0.0000 | 1.49 | 7.410 | 21 |
| 93 | Mg 61 | 0.0002 0.0016 0.0199 | 1.50 | 8.853 | 21 |
| 94 | Mg 63 | 0.0200 0.0000 0.0000 | 1.39 | 6.947 | 21 |
| 95 | Mg 63 | −0.0090 0.0179 0.0000 | 1.43 | 7.169 | 21 |
| 96 | Mg 63 | 0.0002 0.0016 0.0199 | 2.09 | 9.773 | 21 |
| 97 | Mg 65 | 0.0200 0.0000 0.0000 | 1.56 | 7.812 | 21 |
| 98 | Mg 65 | −0.0090 0.0179 0.0000 | 1.48 | 7.430 | 21 |
| 99 | Mg 65 | 0.0002 0.0016 0.0199 | 1.58 | 7.234 | 22 |
| 100 | Mg 67 | 0.0200 0.0000 0.0000 | 1.50 | 7.364 | 21 |
| 101 | Mg 67 | −0.0090 0.0179 0.0000 | 1.39 | 6.982 | 22 |
| 102 | Mg 67 | 0.0002 0.0016 0.0199 | 1.46 | 8.244 | 21 |
| 103 | Mg 69 | 0.0200 0.0000 0.0000 | 1.43 | 7.230 | 21 |
| 104 | Mg 69 | −0.0090 0.0179 0.0000 | 1.46 | 7.428 | 22 |
| 105 | Mg 69 | 0.0002 0.0016 0.0199 | 1.49 | 8.837 | 21 |
| 106 | Mg 71 | 0.0200 0.0000 0.0000 | 1.35 | 6.791 | 22 |
| 107 | Mg 71 | −0.0090 0.0179 0.0000 | 1.44 | 7.017 | 21 |
| 108 | Mg 71 | 0.0002 0.0016 0.0199 | 2.07 | 9.763 | 21 |
| 109 | S 73 | 0.0200 0.0000 0.0000 | 1.50 | 7.746 | 22 |
| 110 | S 73 | −0.0090 0.0179 0.0000 | 1.56 | 7.836 | 21 |
| 111 | S 73 | 0.0002 0.0016 0.0199 | 1.44 | 6.955 | 22 |
| 112 | S 75 | 0.0200 0.0000 0.0000 | 1.59 | 7.920 | 21 |
| 113 | S 75 | −0.0090 0.0179 0.0000 | 1.30 | 6.487 | 23 |
| 114 | S 75 | 0.0002 0.0016 0.0199 | 1.34 | 5.838 | 22 |
| 115 | S 77 | 0.0200 0.0000 0.0000 | 1.59 | 7.927 | 21 |
| 116 | S 77 | −0.0090 0.0179 0.0000 | 1.32 | 6.646 | 21 |
| 117 | S 77 | 0.0002 0.0016 0.0199 | 0.90 | 5.807 | 38 |
| 118 | S 79 | 0.0200 0.0000 0.0000 | 1.52 | 7.744 | 21 |
| 119 | S 79 | −0.0090 0.0179 0.0000 | 1.59 | 7.830 | 22 |
| 120 | S 79 | 0.0002 0.0016 0.0199 | 1.44 | 6.936 | 21 |
| 121 | Ca 81 | 0.0200 0.0000 0.0000 | 1.25 | 6.269 | 21 |
| 122 | Ca 81 | −0.0090 0.0179 0.0000 | 1.36 | 6.581 | 21 |
| 123 | Ca 81 | 0.0002 0.0016 0.0199 | 1.64 | 7.431 | 21 |
| 124 | Ca 83 | 0.0200 0.0000 0.0000 | 1.27 | 6.242 | 22 |
| 125 | Ca 83 | −0.0090 0.0179 0.0000 | 1.36 | 6.574 | 21 |
| 126 | Ca 83 | 0.0002 0.0016 0.0199 | 1.33 | 7.156 | 22 |
| 127 | Ca 85 | 0.0200 0.0000 0.0000 | 1.59 | 7.601 | 21 |
| 128 | Ca 85 | −0.0090 0.0179 0.0000 | 1.53 | 7.767 | 21 |
| 129 | Ca 85 | 0.0002 0.0016 0.0199 | 0.88 | 5.457 | 22 |
| 130 | Ca 87 | 0.0200 0.0000 0.0000 | 0.91 | 4.572 | 22 |
| 131 | Ca 87 | −0.0090 0.0179 0.0000 | 0.93 | 4.711 | 21 |
| 132 | Ca 87 | 0.0002 0.0016 0.0199 | 1.26 | 5.855 | 21 |
| 133 | Ca 89 | 0.0200 0.0000 0.0000 | 1.10 | 5.496 | 22 |
| 134 | Ca 89 | −0.0090 0.0179 0.0000 | 0.72 | 3.589 | 22 |
| 135 | Ca 89 | 0.0002 0.0016 0.0199 | 1.19 | 5.654 | 23 |
| 136 | Ca 91 | 0.0200 0.0000 0.0000 | 1.25 | 6.272 | 21 |
| 137 | Ca 91 | −0.0090 0.0179 0.0000 | 1.27 | 6.551 | 22 |
| 138 | Ca 91 | 0.0002 0.0016 0.0199 | 1.59 | 7.229 | 21 |
| 139 | Ca 93 | 0.0200 0.0000 0.0000 | 1.27 | 6.240 | 21 |
| 140 | Ca 93 | −0.0090 0.0179 0.0000 | 1.25 | 6.498 | 21 |
| 141 | Ca 93 | 0.0002 0.0016 0.0199 | 1.38 | 7.420 | 22 |
| 142 | Ca 95 | 0.0200 0.0000 0.0000 | 1.46 | 7.481 | 21 |
| 143 | Ca 95 | −0.0090 0.0179 0.0000 | 1.53 | 7.601 | 21 |
| 144 | Ca 95 | 0.0002 0.0016 0.0199 | 1.02 | 5.500 | 22 |
| 145 | Ca 97 | 0.0200 0.0000 0.0000 | 0.91 | 4.591 | 22 |
| 146 | Ca 97 | −0.0090 0.0179 0.0000 | 0.94 | 4.702 | 21 |
| 147 | Ca 97 | 0.0002 0.0016 0.0199 | 1.26 | 5.845 | 22 |
| 148 | Ca 99 | 0.0200 0.0000 0.0000 | 1.11 | 5.498 | 21 |
| 149 | Ca 99 | −0.0090 0.0179 0.0000 | 0.72 | 3.613 | 21 |
| 150 | Ca 99 | 0.0002 0.0016 0.0199 | 1.18 | 5.531 | 20 |
| 151 | H 1 | −0.0200 −0.0000 −0.0000 | 0.36 | 1.828 | 22 |
| 152 | H 1 | 0.0090 −0.0179 −0.0000 | 0.37 | 1.847 | 21 |
| 153 | H 1 | −0.0002 −0.0016 −0.0199 | 0.39 | 2.181 | 23 |
| 154 | H 3 | −0.0200 −0.0000 −0.0000 | 0.09 | 0.624 | 22 |
| 155 | H 3 | 0.0090 −0.0179 −0.0000 | 0.12 | 0.613 | 21 |
| 156 | H 3 | −0.0002 −0.0016 −0.0199 | 1.88 | 10.163 | 22 |
| 157 | H 5 | −0.0200 −0.0000 −0.0000 | 1.44 | 7.182 | 21 |
| 158 | H 5 | 0.0090 −0.0179 −0.0000 | 0.63 | 3.080 | 21 |
| 159 | H 5 | −0.0002 −0.0016 −0.0199 | 0.50 | 2.404 | 21 |
| 160 | H 7 | −0.0200 −0.0000 −0.0000 | 1.41 | 7.042 | 21 |
| 161 | H 7 | 0.0090 −0.0179 −0.0000 | 0.63 | 3.178 | 22 |
| 162 | H 7 | −0.0002 −0.0016 −0.0199 | 0.56 | 2.560 | 21 |
| 163 | H 9 | −0.0200 −0.0000 −0.0000 | 0.38 | 1.891 | 21 |
| 164 | H 9 | 0.0090 −0.0179 −0.0000 | 0.38 | 1.902 | 21 |
| 165 | H 9 | −0.0002 −0.0016 −0.0199 | 0.54 | 2.292 | 21 |
| 166 | H 11 | −0.0200 −0.0000 −0.0000 | 0.46 | 2.327 | 22 |
| 167 | H 11 | 0.0090 −0.0179 −0.0000 | 0.47 | 2.248 | 21 |
| 168 | H 11 | −0.0002 −0.0016 −0.0199 | 0.71 | 3.458 | 21 |
| 169 | H 13 | −0.0200 −0.0000 −0.0000 | 0.45 | 2.316 | 21 |
| 170 | H 13 | 0.0090 −0.0179 −0.0000 | 1.22 | 6.119 | 21 |
| 171 | H 13 | −0.0002 −0.0016 −0.0199 | 0.51 | 2.683 | 21 |
| 172 | H 15 | −0.0200 −0.0000 −0.0000 | 0.53 | 2.023 | 21 |
| 173 | H 15 | 0.0090 −0.0179 −0.0000 | 1.20 | 6.280 | 21 |
| 174 | H 15 | −0.0002 −0.0016 −0.0199 | 0.28 | 2.439 | 22 |
| 175 | H 17 | −0.0200 −0.0000 −0.0000 | 0.42 | 2.151 | 21 |
| 176 | H 17 | 0.0090 −0.0179 −0.0000 | 1.23 | 6.176 | 21 |
| 177 | H 17 | −0.0002 −0.0016 −0.0199 | 0.57 | 2.593 | 21 |
| 178 | H 19 | −0.0200 −0.0000 −0.0000 | 1.40 | 6.946 | 22 |
| 179 | H 19 | 0.0090 −0.0179 −0.0000 | 0.71 | 3.526 | 21 |
| 180 | H 19 | −0.0002 −0.0016 −0.0199 | 0.62 | 2.658 | 22 |
| 181 | H 21 | −0.0200 −0.0000 −0.0000 | 1.29 | 6.524 | 21 |
| 182 | H 21 | 0.0090 −0.0179 −0.0000 | 0.71 | 3.522 | 21 |
| 183 | H 21 | −0.0002 −0.0016 −0.0199 | 0.50 | 2.819 | 22 |
| 184 | H 23 | −0.0200 −0.0000 −0.0000 | 0.37 | 1.810 | 22 |
| 185 | H 23 | 0.0090 −0.0179 −0.0000 | 0.38 | 1.846 | 21 |
| 186 | H 23 | −0.0002 −0.0016 −0.0199 | 1.06 | 5.078 | 21 |
| 187 | H 25 | −0.0200 −0.0000 −0.0000 | 0.14 | 0.695 | 21 |
| 188 | H 25 | 0.0090 −0.0179 −0.0000 | 0.19 | 0.737 | 22 |
| 189 | H 25 | −0.0002 −0.0016 −0.0199 | 2.49 | 11.956 | 22 |
| 190 | H 27 | −0.0200 −0.0000 −0.0000 | 0.44 | 2.227 | 24 |
| 191 | H 27 | 0.0090 −0.0179 −0.0000 | 0.40 | 2.208 | 22 |
| 192 | H 27 | −0.0002 −0.0016 −0.0199 | 0.78 | 3.758 | 21 |
| 193 | H 29 | −0.0200 −0.0000 −0.0000 | 0.45 | 2.208 | 21 |
| 194 | H 29 | 0.0090 −0.0179 −0.0000 | 1.27 | 6.462 | 21 |
| 195 | H 29 | −0.0002 −0.0016 −0.0199 | 0.58 | 2.574 | 21 |
| 196 | H 31 | −0.0200 −0.0000 −0.0000 | 0.11 | 0.699 | 21 |
| 197 | H 31 | 0.0090 −0.0179 −0.0000 | 0.12 | 0.625 | 22 |
| 198 | H 31 | −0.0002 −0.0016 −0.0199 | 1.81 | 9.810 | 22 |
| 199 | H 33 | −0.0200 −0.0000 −0.0000 | 1.44 | 7.185 | 22 |
| 200 | H 33 | 0.0090 −0.0179 −0.0000 | 0.66 | 3.102 | 21 |
| 201 | H 33 | −0.0002 −0.0016 −0.0199 | 0.53 | 2.415 | 21 |
| 202 | H 35 | −0.0200 −0.0000 −0.0000 | 1.38 | 6.897 | 21 |
| 203 | H 35 | 0.0090 −0.0179 −0.0000 | 0.64 | 3.159 | 22 |
| 204 | H 35 | −0.0002 −0.0016 −0.0199 | 0.55 | 2.583 | 21 |
| 205 | H 37 | −0.0200 −0.0000 −0.0000 | 0.44 | 2.224 | 26 |
| 206 | H 37 | 0.0090 −0.0179 −0.0000 | 0.47 | 2.178 | 21 |
| 207 | H 37 | −0.0002 −0.0016 −0.0199 | 0.83 | 4.014 | 21 |
| 208 | H 39 | −0.0200 −0.0000 −0.0000 | 0.45 | 2.320 | 21 |
| 209 | H 39 | 0.0090 −0.0179 −0.0000 | 1.22 | 6.106 | 22 |
| 210 | H 39 | −0.0002 −0.0016 −0.0199 | 0.53 | 2.766 | 23 |
| 211 | H 41 | −0.0200 −0.0000 −0.0000 | 0.41 | 2.019 | 21 |
| 212 | H 41 | 0.0090 −0.0179 −0.0000 | 1.27 | 6.328 | 22 |
| 213 | H 41 | −0.0002 −0.0016 −0.0199 | 0.49 | 2.456 | 23 |
| 214 | H 43 | −0.0200 −0.0000 −0.0000 | 0.43 | 2.162 | 23 |
| 215 | H 43 | 0.0090 −0.0179 −0.0000 | 1.24 | 6.172 | 21 |
| 216 | H 43 | −0.0002 −0.0016 −0.0199 | 0.58 | 2.601 | 21 |
| 217 | H 45 | −0.0200 −0.0000 −0.0000 | 1.52 | 7.567 | 22 |
| 218 | H 45 | 0.0090 −0.0179 −0.0000 | 0.62 | 3.087 | 21 |
| 219 | H 45 | −0.0002 −0.0016 −0.0199 | 0.52 | 2.376 | 21 |
| 220 | H 47 | −0.0200 −0.0000 −0.0000 | 1.41 | 7.138 | 21 |
| 221 | H 47 | 0.0090 −0.0179 −0.0000 | 0.61 | 3.085 | 22 |
| 222 | H 47 | −0.0002 −0.0016 −0.0199 | 0.49 | 2.572 | 22 |
| 223 | H 49 | −0.0200 −0.0000 −0.0000 | 0.37 | 1.818 | 22 |
| 224 | H 49 | 0.0090 −0.0179 −0.0000 | 0.37 | 1.878 | 22 |
| 225 | H 49 | −0.0002 −0.0016 −0.0199 | 1.01 | 4.881 | 21 |
| 226 | H 51 | −0.0200 −0.0000 −0.0000 | 0.15 | 0.777 | 22 |
| 227 | H 51 | 0.0090 −0.0179 −0.0000 | 0.15 | 0.758 | 22 |
| 228 | H 51 | −0.0002 −0.0016 −0.0199 | 2.38 | 11.410 | 22 |
| 229 | H 53 | −0.0200 −0.0000 −0.0000 | 0.46 | 2.327 | 22 |
| 230 | H 53 | 0.0090 −0.0179 −0.0000 | 0.44 | 2.279 | 22 |
| 231 | H 53 | −0.0002 −0.0016 −0.0199 | 0.75 | 3.665 | 22 |
| 232 | H 55 | −0.0200 −0.0000 −0.0000 | 0.44 | 2.213 | 20 |
| 233 | H 55 | 0.0090 −0.0179 −0.0000 | 1.31 | 6.442 | 21 |
| 234 | H 55 | −0.0002 −0.0016 −0.0199 | 0.56 | 2.507 | 22 |
| 235 | Mg 57 | −0.0200 −0.0000 −0.0000 | 1.42 | 7.102 | 21 |
| 236 | Mg 57 | 0.0090 −0.0179 −0.0000 | 1.57 | 7.979 | 21 |
| 237 | Mg 57 | −0.0002 −0.0016 −0.0199 | 1.59 | 8.551 | 22 |
| 238 | Mg 59 | −0.0200 −0.0000 −0.0000 | 1.31 | 6.663 | 21 |
| 239 | Mg 59 | 0.0090 −0.0179 −0.0000 | 1.50 | 7.494 | 21 |
| 240 | Mg 59 | −0.0002 −0.0016 −0.0199 | 1.73 | 8.313 | 21 |
| 241 | Mg 61 | −0.0200 −0.0000 −0.0000 | 1.45 | 7.213 | 22 |
| 242 | Mg 61 | 0.0090 −0.0179 −0.0000 | 1.47 | 7.414 | 21 |
| 243 | Mg 61 | −0.0002 −0.0016 −0.0199 | 2.02 | 8.687 | 22 |
| 244 | Mg 63 | −0.0200 −0.0000 −0.0000 | 1.39 | 6.945 | 22 |
| 245 | Mg 63 | 0.0090 −0.0179 −0.0000 | 1.44 | 7.170 | 21 |
| 246 | Mg 63 | −0.0002 −0.0016 −0.0199 | 1.82 | 9.723 | 21 |
| 247 | Mg 65 | −0.0200 −0.0000 −0.0000 | 1.56 | 7.809 | 21 |
| 248 | Mg 65 | 0.0090 −0.0179 −0.0000 | 1.49 | 7.429 | 21 |
| 249 | Mg 65 | −0.0002 −0.0016 −0.0199 | 1.34 | 7.500 | 22 |
| 250 | Mg 67 | −0.0200 −0.0000 −0.0000 | 1.44 | 7.364 | 22 |
| 251 | Mg 67 | 0.0090 −0.0179 −0.0000 | 1.40 | 6.980 | 22 |
| 252 | Mg 67 | −0.0002 −0.0016 −0.0199 | 1.67 | 7.511 | 22 |
| 253 | Mg 69 | −0.0200 −0.0000 −0.0000 | 1.46 | 7.231 | 22 |
| 254 | Mg 69 | 0.0090 −0.0179 −0.0000 | 1.51 | 7.424 | 21 |
| 255 | Mg 69 | −0.0002 −0.0016 −0.0199 | 2.03 | 8.653 | 22 |
| 256 | Mg 71 | −0.0200 −0.0000 −0.0000 | 1.37 | 6.791 | 21 |
| 257 | Mg 71 | 0.0090 −0.0179 −0.0000 | 1.36 | 7.013 | 21 |
| 258 | Mg 71 | −0.0002 −0.0016 −0.0199 | 1.68 | 9.053 | 22 |
| 259 | S 73 | −0.0200 −0.0000 −0.0000 | 1.60 | 7.738 | 22 |
| 260 | S 73 | 0.0090 −0.0179 −0.0000 | 1.57 | 7.833 | 21 |
| 261 | S 73 | −0.0002 −0.0016 −0.0199 | 1.24 | 6.456 | 22 |
| 262 | S 75 | −0.0200 −0.0000 −0.0000 | 1.58 | 7.925 | 23 |
| 263 | S 75 | 0.0090 −0.0179 −0.0000 | 1.30 | 6.486 | 21 |
| 264 | S 75 | −0.0002 −0.0016 −0.0199 | 0.99 | 5.875 | 5 |
| 265 | S 77 | −0.0200 −0.0000 −0.0000 | 1.58 | 7.929 | 23 |
| 266 | S 77 | 0.0090 −0.0179 −0.0000 | 1.33 | 6.641 | 21 |
| 267 | S 77 | −0.0002 −0.0016 −0.0199 | 1.41 | 5.758 | 21 |
| 268 | S 79 | −0.0200 −0.0000 −0.0000 | 1.58 | 7.742 | 22 |
| 269 | S 79 | 0.0090 −0.0179 −0.0000 | 1.54 | 7.836 | 22 |
| 270 | S 79 | −0.0002 −0.0016 −0.0199 | 1.23 | 6.434 | 21 |
| 271 | Ca 81 | −0.0200 −0.0000 −0.0000 | 1.25 | 6.263 | 22 |
| 272 | Ca 81 | 0.0090 −0.0179 −0.0000 | 1.27 | 6.577 | 22 |
| 273 | Ca 81 | −0.0002 −0.0016 −0.0199 | 1.33 | 7.451 | 22 |
| 274 | Ca 83 | −0.0200 −0.0000 −0.0000 | 1.23 | 6.233 | 21 |
| 275 | Ca 83 | 0.0090 −0.0179 −0.0000 | 1.25 | 6.548 | 22 |
| 276 | Ca 83 | −0.0002 −0.0016 −0.0199 | 1.53 | 7.191 | 21 |
| 277 | Ca 85 | −0.0200 −0.0000 −0.0000 | 1.46 | 7.606 | 21 |
| 278 | Ca 85 | 0.0090 −0.0179 −0.0000 | 1.58 | 7.776 | 21 |
| 279 | Ca 85 | −0.0002 −0.0016 −0.0199 | 1.38 | 5.837 | 22 |
| 280 | Ca 87 | −0.0200 −0.0000 −0.0000 | 0.92 | 4.558 | 22 |
| 281 | Ca 87 | 0.0090 −0.0179 −0.0000 | 0.95 | 4.697 | 22 |
| 282 | Ca 87 | −0.0002 −0.0016 −0.0199 | 1.09 | 5.882 | 21 |
| 283 | Ca 89 | −0.0200 −0.0000 −0.0000 | 1.10 | 5.524 | 21 |
| 284 | Ca 89 | 0.0090 −0.0179 −0.0000 | 0.71 | 3.578 | 21 |
| 285 | Ca 89 | −0.0002 −0.0016 −0.0199 | 1.00 | 5.329 | 23 |
| 286 | Ca 91 | −0.0200 −0.0000 −0.0000 | 1.26 | 6.268 | 21 |
| 287 | Ca 91 | 0.0090 −0.0179 −0.0000 | 1.36 | 6.573 | 21 |
| 288 | Ca 91 | −0.0002 −0.0016 −0.0199 | 1.29 | 7.162 | 22 |
| 289 | Ca 93 | −0.0200 −0.0000 −0.0000 | 1.23 | 6.239 | 21 |
| 290 | Ca 93 | 0.0090 −0.0179 −0.0000 | 1.37 | 6.564 | 21 |
| 291 | Ca 93 | −0.0002 −0.0016 −0.0199 | 1.58 | 7.441 | 21 |
| 292 | Ca 95 | −0.0200 −0.0000 −0.0000 | 1.53 | 7.482 | 21 |
| 293 | Ca 95 | 0.0090 −0.0179 −0.0000 | 1.51 | 7.604 | 22 |
| 294 | Ca 95 | −0.0002 −0.0016 −0.0199 | 1.27 | 5.902 | 21 |
| 295 | Ca 97 | −0.0200 −0.0000 −0.0000 | 0.92 | 4.593 | 21 |
| 296 | Ca 97 | 0.0090 −0.0179 −0.0000 | 0.94 | 4.704 | 23 |
| 297 | Ca 97 | −0.0002 −0.0016 −0.0199 | 1.10 | 5.908 | 21 |
| 298 | Ca 99 | −0.0200 −0.0000 −0.0000 | 1.09 | 5.500 | 21 |
| 299 | Ca 99 | 0.0090 −0.0179 −0.0000 | 0.72 | 3.612 | 21 |
| 300 | Ca 99 | −0.0002 −0.0016 −0.0199 | 1.09 | 5.685 | 23 |

## The run that the report quotes

```
DAV:  16    -0.625745312842E+03    0.16988E-03   -0.27094E-05  3336   0.951E-03    0.212E-01
DAV:  17    -0.625744773075E+03    0.53977E-03   -0.53591E-04  3320   0.343E-02    0.861E-02
DAV:  18    -0.625744740881E+03    0.32194E-04   -0.16628E-04  3600   0.247E-02    0.546E-02
DAV:  19    -0.625744730858E+03    0.10022E-04   -0.27834E-06  2448   0.801E-03    0.490E-02
DAV:  20    -0.625744719064E+03    0.11795E-04   -0.14109E-05  3296   0.786E-03    0.346E-02
DAV:  21    -0.625744713791E+03    0.52721E-05   -0.11769E-05  2992   0.774E-03    0.186E-02
DAV:  22    -0.625744713830E+03   -0.38097E-07   -0.17556E-06  1840   0.561E-03
   1 F= -.62574471E+03 E0= -.62574471E+03  d E =-.913944E-11
```

```
  FREE ENERGIE OF THE ION-ELECTRON SYSTEM (eV)
  ---------------------------------------------------
  free  energy   TOTEN  =      -625.74471383 eV

  energy  without entropy=     -625.74471383  energy(sigma->0) =     -625.74471383
 POSITION                                       TOTAL-FORCE (eV/Angst)
 -----------------------------------------------------------------------------------
      0.46205      5.01671      3.44611        -0.000535     -0.000313     -0.003750
      4.18314      5.01691      3.44665        -0.000537     -0.000313     -0.003750
      0.45495      5.00686      7.59322        -0.001917     -0.001181     -0.009084
      4.17604      5.00706      7.59375        -0.001917     -0.001183     -0.009084
      0.68288      3.29039     13.35172         0.000087      0.000678     -0.000352
      4.40397      3.29059     13.35225         0.000176      0.000677     -0.000353
      0.68242      3.28989     16.46609        -0.004939     -0.000155     -0.001354
      4.40351      3.29009     16.46663         0.004751     -0.000154     -0.001277
      2.54531      3.29175     22.83761         0.000209      0.000082      0.001849
      6.26640      3.29195     22.83815         0.000191      0.000007      0.002809
      2.32191      3.69187      1.56527        -0.000302      0.000845     -0.000732
     -1.39919      3.69167      1.56474        -0.000303      0.000858     -0.000767
      0.46213      6.84328      5.26197        -0.000503     -0.000237     -0.002907
      4.18322      6.84348      5.26251        -0.000505     -0.000237     -0.002906
      2.53955      5.14189     13.35656         0.006010      0.000292     -0.011899
     -1.18155      5.14169     13.35602         0.006010      0.000077     -0.011922
      2.54296      5.14294     16.46959        -0.000318      0.004377     -0.000896
     -1.17814      5.14274     16.46905        -0.000336      0.000290      0.003146
      0.68453      3.29111     21.07089         0.004602      0.000245      0.000881
      4.40562      3.29131     21.07143        -0.004138      0.000241      0.000814
      2.32232      5.01642      5.24557        -0.000755     -0.000202     -0.004421
     -1.39877      5.01622      5.24503        -0.000755     -0.000203     -0.004421
      2.54308      3.29157     14.90912         0.000132      0.000531      0.000218
      6.26418      3.29177     14.90966         0.000109      0.000422      0.000839
      2.54371      3.28439     18.74475         0.000320      0.003490      0.244318
      6.26499      3.28617     18.76522         0.000052      0.002373      0.009167
      0.68557      4.61335     24.74773        -0.000100     -0.002170      0.000257
      4.40667      4.61355     24.74826        -0.000174     -0.002168      0.000257
      2.54523      5.12077     21.04907         0.000451     -0.006118     -0.000785
     -1.17586      5.12057     21.04853         0.000439     -0.001765      0.004168
      0.44111      1.30911      7.55442        -0.001209     -0.000950     -0.009136
      4.16220      1.30931      7.55496        -0.001213     -0.000951     -0.009135
      0.68337      6.98987     13.35063         0.000146      0.002198      0.001280
      4.40446      6.99007     13.35116         0.000121      0.002194      0.001279
      0.68283      6.99223     16.47484         0.000078      0.000227      0.002308
      4.40392      6.99243     16.47538        -0.000068      0.000224      0.002306
      0.68514      1.96935     24.74738        -0.000179      0.001812      0.000253
      4.40623      1.96955     24.74791        -0.000239      0.001811      0.000252
      0.46161      3.18880      5.26052        -0.000551     -0.000361     -0.002792
      4.18271      3.18900      5.26106        -0.000549     -0.000359     -0.002791
      2.54211      1.43951     13.35749         0.000261     -0.000076     -0.001459
      6.26320      1.43971     13.35803         0.000261      0.000112     -0.001477
      2.54255      1.43798     16.46639        -0.000146     -0.004732     -0.001439
      6.26365      1.43818     16.46693        -0.000160     -0.000283      0.003475
      0.68500      6.99277     21.02783         0.000439      0.000219      0.002955
      4.40610      6.99297     21.02837         0.000294      0.000217      0.002954
      2.32035      1.31520      5.27840        -0.000621     -0.000432     -0.002627
      6.04145      1.31540      5.27893        -0.000620     -0.000430     -0.002627
      2.54354      6.99122     14.91257         0.000077      0.000400      0.000837
     -1.17755      6.99102     14.91203         0.000078     -0.001117      0.000750
      2.54487      6.99402     18.79293        -0.000082     -0.000482      0.009213
     -1.17622      6.99382     18.79239        -0.000082     -0.000451      0.009221
      2.32238      6.34153      1.56540        -0.000355     -0.001123     -0.000744
     -1.39871      6.34133      1.56486        -0.000355     -0.001107     -0.000699
      2.54575      8.86495     21.05152         0.000396      0.001992      0.003519
     -1.17534      8.86475     21.05099         0.000416      0.006047     -0.000686
      2.54519      3.29112     20.56376         0.000081     -0.002364     -0.100156
      6.26628      3.29132     20.56429         0.000263     -0.001509     -0.011450
      0.46140      5.01565      5.80289        -0.001305     -0.000507      0.005158
      4.18249      5.01585      5.80343        -0.001305     -0.000509      0.005162
      2.54349      3.28920     12.86069         0.000635     -0.000043      0.016055
      6.26458      3.28940     12.86122         0.000632     -0.000045      0.015802
      2.54288      3.29008     16.97820        -0.000129     -0.000089     -0.115634
      6.26397      3.29028     16.97873         0.000029      0.000069     -0.012461
      2.54564      6.99323     20.61106         0.000089      0.002746     -0.011663
     -1.17545      6.99303     20.61053         0.000091     -0.002239     -0.011841
      0.45964      1.31444      5.75060        -0.001364     -0.000268      0.009305
      4.18073      1.31464      5.75114        -0.001362     -0.000268      0.009302
      2.54397      6.99372     12.86027         0.000292      0.001714      0.015755
     -1.17712      6.99352     12.85974         0.000293      0.001630      0.015805
      2.54321      6.99257     17.00477         0.000352     -0.003976     -0.012175
     -1.17788      6.99237     17.00423         0.000355      0.000696     -0.012008
      2.55932      3.29555     10.41852         0.002300      0.001491     -0.006178
      6.28042      3.29575     10.41905         0.002303      0.001484     -0.006193
      0.46096      1.31475      2.86381        -0.000476     -0.000158     -0.011582
      4.18205      1.31495      2.86435        -0.000474     -0.000161     -0.011572
      2.54581      6.99256     23.44060        -0.000014     -0.000381      0.011689
     -1.17528      6.99236     23.44006        -0.000010      0.000704      0.011798
      2.55995      7.00608     10.41808         0.001599     -0.000439     -0.006152
     -1.16114      7.00588     10.41755         0.001603     -0.000443     -0.006148
      0.68507      5.09660     22.60106        -0.001252     -0.001409     -0.008411
      4.40616      5.09680     22.60159         0.001020     -0.001365     -0.008384
      2.32253      6.82263      3.73201        -0.001010     -0.003780      0.007892
     -1.39856      6.82243      3.73147        -0.001021     -0.003776      0.007896
      0.70146      5.15174      9.67257        -0.003186     -0.000189      0.012242
      4.42255      5.15194      9.67311        -0.003152     -0.000188      0.012256
      0.68271      5.14493     14.92717         0.001108     -0.000644     -0.002710
      4.40380      5.14513     14.92770        -0.000559     -0.000624     -0.002748
      0.46144      5.01650      0.84135        -0.000081     -0.000254     -0.002204
      4.18253      5.01670      0.84189        -0.000061     -0.000216     -0.002146
      0.68527      8.88875     22.60162         0.001086      0.001361     -0.008288
     -3.03583      8.88855     22.60109        -0.000860      0.001416     -0.008315
      2.32174      3.21026      3.73158        -0.000986      0.002764      0.007617
     -1.39936      3.21006      3.73105        -0.001014      0.002800      0.007583
      0.70046      1.45049      9.63373         0.001989      0.000625      0.005981
      4.42155      1.45069      9.63426         0.001993      0.000636      0.005991
      0.68229      1.43567     14.92699         0.001244      0.001181     -0.002524
      4.40338      1.43587     14.92752        -0.000837      0.001186     -0.002479
      2.32131      1.31498      0.61584        -0.000257     -0.000181     -0.001345
      6.04240      1.31518      0.61638        -0.000283     -0.000166     -0.001576
 -----------------------------------------------------------------------------------
    total drift:                                0.000099     -0.001189      0.044996
```

## Frequencies at the wave vectors that the supercell holds, in THz

(0.500, 0.500, 0.000): 2.24 2.42 2.83 2.94 3.42 3.54 3.55 3.64 4.25 4.29 4.34 4.55 4.72 4.73 4.75 4.78 5.01 5.05 5.20 5.22 5.23 5.27 5.41 5.43 5.48 5.58 5.70 5.72 5.88 5.94 6.24 6.31 6.36 6.47 6.68 6.82 6.87 6.95 6.98 7.13 7.15 7.26 7.36 7.54 7.60 7.68 7.88 8.06 8.10 8.15 8.20 8.25 8.26 8.35 8.49 8.53 8.66 8.71 8.90 8.93 8.94 9.21 9.23 9.25 10.01 10.05 10.49 11.17 11.70 11.79 11.83 12.05 13.21 14.27 14.41 14.80 15.59 15.83 15.91 16.37 16.38 16.80 16.86 17.11 18.17 18.40 18.69 18.72 18.82 19.49 19.60 19.67 19.89 20.21 22.79 22.94 23.43 23.56 23.72 23.90 24.66 25.02 25.03 25.06 25.42 25.92 26.16 26.45 26.88 27.13 27.14 27.16 27.28 27.36 27.72 27.91 27.96 28.13 28.15 28.23 28.86 29.17 29.89 29.91 30.66 31.29 31.40 32.04 32.33 32.97 37.45 38.85 38.94 39.11 39.35 39.85 39.97 40.21 43.95 44.14 44.58 44.72 45.51 45.59 45.71 45.80 48.87 49.60 53.09 54.10
